# HSE06 under pressure for F1-1: KRb3Ca6Au2F18

Its self-consistent runs, the preliminary ones and those for corrections included. Energies and band edges depend on the cutoff and k-points, and different programs and functionals share no zero. A gap that is reported also takes in k-points off these meshes
| Program | Functional | Cutoff (eV) | Cell | Å³/atom | k-points | Energy (eV) | Band edges on its mesh (eV) | Pressure (GPa) | Largest force (eV/Å) |
| --- | --- | --- | --- | --- | --- | --- | --- | --- | --- |
| Our DFT code | r2scan+rvv10 | 500 | Rb6K2Ca12Au4F36 | 16.054 | 22 | −126473.01953 | 5.0624 7.8870 | 0.002 | 0.0016 |
| Our DFT code | r2scan+rvv10 | 500 | Rb6K2Ca12Au4F36 | 16.215 | 22 | −126472.99129 | 4.9203 7.7838 | −0.540 | 0.0013 |
| Our DFT code | r2scan+rvv10 | 500 | Rb6K2Ca12Au4F36 | 16.215 | 22 | −126472.99646 | 4.9651 7.7817 | −0.494 | 0.0015 |
| Our DFT code | r2scan+rvv10 | 500 | Rb6K2Ca12Au4F36 | 16.215 | 22 | −126472.99399 | 4.9549 7.7854 | −0.520 | 0.0016 |
| Our DFT code | r2scan+rvv10 | 500 | Rb6K2Ca12Au4F36 | 16.054 | 22 | −126473.00366 | 5.0610 7.8833 | −0.005 | 0.0017 |
| Our DFT code | r2scan+rvv10 | 500 | Rb6K2Ca12Au4F36 | 15.736 | 22 | −126472.95363 | 5.2923 8.1026 | 1.124 | 0.0005 |
| Our DFT code | r2scan+rvv10 | 500 | Rb6K2Ca12Au4F36 | 16.378 | 22 | −126472.95731 | 4.8374 7.6828 | −1.010 | 0.0007 |
| Our DFT code | hse06 | 500 | Rb6K2Ca12Au4F36 | 16.054 | 6 | −126300.03706 | 4.4041 8.3744 |  |  |
| Our DFT code | r2scan+rvv10 | 500 | Rb6K2Ca12Au4F36 | 15.736 | 7 | −126472.95357 | 5.2925 8.1026 |  |  |
| Our DFT code | r2scan+rvv10 | 500 | Rb6K2Ca12Au4F36 | 16.054 | 7 | −126473.01949 | 5.0624 7.8870 |  |  |
| Our DFT code | r2scan+rvv10 | 500 | Rb6K2Ca12Au4F36 | 16.378 | 7 | −126472.95717 | 4.8373 7.6828 |  |  |
| Our DFT code | hse06 | 500 | Rb6K2Ca12Au4F36 | 15.736 | 6 | −126299.67944 | 4.6512 8.6289 |  |  |
| Our DFT code | hse06 | 500 | Rb6K2Ca12Au4F36 | 16.054 | 6 | −126300.04107 | 4.4232 8.4158 |  |  |
| Our DFT code | hse06 | 500 | Rb6K2Ca12Au4F36 | 16.378 | 6 | −126300.27357 | 4.1994 8.2144 |  |  |
